# Optical properties: Fe3Si4Se12F, polymorph S24

The nominal charges in Fe3Si4Se12F are Fe +3, Si +4, Se -2 and F -1.

Optical properties of Fe3Si4Se12F in polymorph S24
Structure: S24 (P1), 60 atoms
Spins: collinear, with opposed sublattices, the lowest order that r²SCAN+U found in this cell; U − J: Fe 2.6 eV, as calculated in VASP for this composition, chosen within the range tried to match HSE06's moment
No gap as relaxed, with no U and the relaxation's own spin order: S24 (P1)
Method: independent electrons in r²SCAN+rVV10+U, with an assumed damping of 0.1 eV
Left out: excitons, local fields (not in the ±; a field response has them), transitions that need a phonon, spin–orbit coupling in the spectrum, bands over 23 eV up, transitions within an open shell, off-diagonal parts between bands
Not reliable: VASP's plasma energy along an axis with only two k-points, where symmetry can cancel the velocity, and so the anisotropy and the infrared along it
Not in the ±: the smearing and the few k-points, which can lower or raise VASP's plasma energy, in other structures often by over 10%


VASP, squared plasma energy along x, y, z (eV²; no gap; filling smeared by 0.2 eV)
2×2×2: 0.000, 0.000, 0.000
3×2×2: 0.283, 0.999, 0.000
3×3×2: 0.368, 1.222, 0.000
mean without 2×2×2, where symmetry cancels every velocity: 0.325, 1.110, 0.000
no free electrons' plasma edge (ε₁ is already positive at 0.1 eV) along: x, z

First and highest prominent peaks of the mean ε₂ between bands from 0.3 to 10 eV
5.44 eV: 8.16

Highest prominent peak of the loss function below 23 eV
20.0 eV: 2.96

Colour of reflected daylight (CIELAB)
L* 55, a* 0, b* -1

Values (of the mean spectrum of three close k-meshes; ± is their scatter, and at least the last digit; the free electrons' part leaves out the 2×2×2 mesh; the count along a₃ wasn't varied)
Plasma energy of the free electrons, as a root mean square (eV): 0.69 ± 0.05
Greatest principal plasma energy (eV): 1.17 ± 0.09
Plasma edge along y, where ε₁ first rises through zero (eV): 0.56 ± 0.32
Reflectance at 193 nm (%): 31.2 ± 0.5
Reflectance at 450 nm (%): 23.4 ± 0.1
Reflectance at 589 nm (%): 23.0 ± 0.4
Reflectance at 1550 nm (%): 25.4 ± 0.8

Wall time and hardware
r²SCAN+rVV10+U, self-consistent (for the spectrum), in VASP at 600 eV, 60 atoms of S24 (P1), 22 k-points, 285 bands: 12742 s on 60 CPU cores (AMD EPYC)
r²SCAN+rVV10+U, dielectric function at the held density (for the spectrum; 2 runs of its k-mesh series together), in VASP at 600 eV, 60 atoms of S24 (P1), 8 k-points, 660 bands: 2596 s on 60 CPU cores (AMD EPYC)
r²SCAN+rVV10+U, dielectric function at the held density (for the spectrum), in VASP at 600 eV, 60 atoms of S24 (P1), 10 k-points, 660 bands: 1589 s on 60 CPU cores (AMD EPYC)

Further known sources of error: the limited number of empty bands.
